# More states and competing phases in DFT: CoRe6Au

DFT here is VASP in r²SCAN+rVV10.

F3, as DFT relaxed it:
Cm; a 10.000, b 8.208, c 16.826, α 90.0, β 90.1, γ 90.0
Co 2a 0.629 0.000 0.023
Co 4b 0.635 0.168 0.746
Co 4b 0.360 0.829 0.251
Co 2a 0.136 0.000 0.745
Re 2a 0.986 0.000 0.118
Re 4b 0.523 0.166 0.615
Re 2a 0.984 0.000 0.385
Re 2a 0.756 0.000 0.635
Re 4b 0.744 0.172 0.364
Re 4b 0.746 0.171 0.136
Re 4b 0.356 0.664 0.997
Re 4b 0.368 0.666 0.509
Re 2a 0.635 0.000 0.489
Re 2a 0.580 0.000 0.251
Re 4b 0.414 0.666 0.739
Re 2a 0.861 0.000 0.252
Re 4b 0.478 0.834 0.120
Re 2a 0.023 0.000 0.615
Re 4b 0.478 0.833 0.382
Re 4b 0.257 0.833 0.634
Re 2a 0.245 0.000 0.360
Re 2a 0.245 0.000 0.143
Re 4b 0.633 0.328 0.018
Re 2a 0.360 0.000 0.000
Re 2a 0.367 0.000 0.508
Re 4b 0.637 0.333 0.489
Re 4b 0.592 0.328 0.251
Re 2a 0.412 0.000 0.739
Au 4b 0.521 0.165 0.890
Au 2a 0.757 0.000 0.858
Au 2a 0.020 0.000 0.885
Au 4b 0.259 0.833 0.858
Co has 9 to 11 neighbours at 2.46–2.82 Å; Re has 11 to 13 neighbours at 2.46–3.08 Å; Au has 12 neighbours at 2.63–3.08 Å.

The relaxation of F3 on the coarser k-mesh, printed by the script:
step    energy/eV  volume/Å³  force/(eV/Å)  pressure/GPa  cycles
   1   -2312.6415    692.293        0.3312        -1.518      53
   2  -2312.74368    690.234        0.0809        -0.017      27
   3  -2312.74705    690.108        0.0324         0.202      25
   4  -2312.74703    690.108        0.0347         0.186      53
   5  -2312.74833    690.467        0.0107         0.055      24

VASP's OSZICAR for F3, on the final 5×5×2 k-mesh:
       N       E                     dE             d eps       ncg     rms          rms(c)
DAV:   1     0.222829554998E+05    0.22283E+05   -0.40932E+05 52155   0.355E+03
DAV:   2     0.311503566054E+04   -0.19168E+05   -0.18161E+05 53970   0.133E+03
DAV:   3    -0.170876931340E+04   -0.48238E+04   -0.45934E+04 62640   0.871E+02
DAV:   4    -0.249912361042E+04   -0.79035E+03   -0.71912E+03 62640   0.419E+02
DAV:   5    -0.270177092888E+04   -0.20265E+03   -0.18394E+03 62640   0.261E+02
DAV:   6    -0.278096103017E+04   -0.79190E+02   -0.73119E+02 62640   0.180E+02    0.544E+02
DAV:   7    -0.234414183807E+04    0.43682E+03   -0.67888E+02 58395   0.324E+02    0.234E+02
DAV:   8    -0.248302944995E+04   -0.13889E+03   -0.75142E+02 56190   0.589E+02    0.253E+02
DAV:   9    -0.230796132462E+04    0.17507E+03   -0.29050E+02 59895   0.153E+02    0.669E+01
DAV:  10    -0.230254226500E+04    0.54191E+01   -0.12335E+02 62250   0.145E+02    0.546E+01
DAV:  11    -0.230827772515E+04   -0.57355E+01   -0.53958E+01 62430   0.491E+01    0.318E+01
DAV:  12    -0.231002728233E+04   -0.17496E+01   -0.24132E+01 60750   0.316E+01    0.295E+01
DAV:  13    -0.231115468877E+04   -0.11274E+01   -0.11615E+01 62145   0.197E+01    0.261E+01
DAV:  14    -0.231254428913E+04   -0.13896E+01   -0.74870E+00 59790   0.255E+01    0.292E+01
DAV:  15    -0.231224409154E+04    0.30020E+00   -0.55745E+00 58920   0.259E+01    0.233E+01
DAV:  16    -0.231222892101E+04    0.15171E-01   -0.40416E+00 58515   0.172E+01    0.192E+01
DAV:  17    -0.231272892311E+04   -0.50000E+00   -0.30806E+00 61245   0.247E+01    0.179E+01
DAV:  18    -0.231241310219E+04    0.31582E+00   -0.27352E+00 61110   0.161E+01    0.816E+00
DAV:  19    -0.231249595704E+04   -0.82855E-01   -0.68380E-01 62310   0.527E+00    0.615E+00
DAV:  20    -0.231256274408E+04   -0.66787E-01   -0.33286E-01 61965   0.298E+00    0.549E+00
DAV:  21    -0.231262569565E+04   -0.62952E-01   -0.22314E-01 62610   0.369E+00    0.463E+00
DAV:  22    -0.231271004571E+04   -0.84350E-01   -0.30360E-01 61995   0.622E+00    0.321E+00
DAV:  23    -0.231276370769E+04   -0.53662E-01   -0.48225E-01 60885   0.927E+00    0.167E+00
DAV:  24    -0.231277055841E+04   -0.68507E-02   -0.13843E-01 62550   0.281E+00    0.966E-01
DAV:  25    -0.231277801841E+04   -0.74600E-02   -0.48689E-02 61950   0.123E+00    0.825E-01
DAV:  26    -0.231278263150E+04   -0.46131E-02   -0.26160E-02 62445   0.107E+00    0.820E-01
DAV:  27    -0.231278956080E+04   -0.69293E-02   -0.23996E-02 61695   0.159E+00    0.751E-01
DAV:  28    -0.231279245250E+04   -0.28917E-02   -0.14336E-02 60345   0.101E+00    0.495E-01
DAV:  29    -0.231279398003E+04   -0.15275E-02   -0.72429E-03 49635   0.756E-01    0.529E-01
DAV:  30    -0.231279592744E+04   -0.19474E-02   -0.49387E-03 48060   0.546E-01    0.551E-01
DAV:  31    -0.231279555478E+04    0.37266E-03   -0.24879E-03 44580   0.257E-01    0.551E-01
DAV:  32    -0.231279840967E+04   -0.28549E-02   -0.61926E-03 56235   0.102E+00    0.505E-01
DAV:  33    -0.231280322001E+04   -0.48103E-02   -0.16882E-02 57435   0.172E+00    0.534E-01
DAV:  34    -0.231280695531E+04   -0.37353E-02   -0.20336E-02 60030   0.195E+00    0.579E-01
DAV:  35    -0.231280833542E+04   -0.13801E-02   -0.50915E-03 50115   0.597E-01    0.550E-01
DAV:  36    -0.231280887776E+04   -0.54234E-03   -0.24214E-03 47850   0.378E-01    0.469E-01
DAV:  37    -0.231280932815E+04   -0.45038E-03   -0.24631E-03 56025   0.431E-01    0.358E-01
DAV:  38    -0.231280973155E+04   -0.40341E-03   -0.15336E-03 46590   0.355E-01    0.315E-01
DAV:  39    -0.231281069552E+04   -0.96397E-03   -0.77665E-03 59655   0.128E+00    0.343E-01
DAV:  40    -0.231281072473E+04   -0.29209E-04   -0.17380E-03 50430   0.479E-01    0.228E-01
DAV:  41    -0.231281105569E+04   -0.33097E-03   -0.12925E-03 46320   0.416E-01    0.221E-01
DAV:  42    -0.231281125512E+04   -0.19943E-03   -0.14091E-03 47175   0.450E-01    0.199E-01
DAV:  43    -0.231281133158E+04   -0.76460E-04   -0.62123E-04 41265   0.295E-01    0.184E-01
DAV:  44    -0.231281142900E+04   -0.97418E-04   -0.37155E-04 38985   0.171E-01    0.154E-01
DAV:  45    -0.231281146207E+04   -0.33071E-04   -0.20432E-04 37620   0.151E-01    0.129E-01
DAV:  46    -0.231281147937E+04   -0.17307E-04   -0.11042E-04 30810   0.940E-02    0.940E-02
DAV:  47    -0.231281149824E+04   -0.18868E-04   -0.93321E-05 29775   0.124E-01    0.875E-02
DAV:  48    -0.231281152196E+04   -0.23720E-04   -0.41567E-05 25050   0.939E-02    0.667E-02
DAV:  49    -0.231281152722E+04   -0.52545E-05   -0.80873E-05 28065   0.144E-01
   1 F= -.23128115E+04 E0= -.23127266E+04  d E =-.169821E+00  mag=    -4.2214

S8, as DFT relaxed it:
C2/m; a 12.863, b 5.463, c 8.775, α 90.0, β 132.8, γ 90.0
Co 4i 0.833 0.500 0.958
Re 8j 0.415 0.258 0.284
Re 4i 0.165 0.000 0.035
Re 8j 0.579 0.748 0.198
Re 4i 0.337 0.500 0.456
Au 4i 0.666 0.000 0.540
Co has 12 neighbours at 2.67–2.73 Å; Re has 12 neighbours at 2.57–2.82 Å; Au has 12 neighbours at 2.73–2.77 Å.

The relaxation of S8 on the coarser k-mesh, printed by the script:
step   energy/eV  volume/Å³  force/(eV/Å)  pressure/GPa  cycles
   1  -771.93797    227.878        0.1863        -2.273      28
   2   -771.9559    226.413        0.0197        -0.055      19
   3   -771.9559    226.369        0.0075         0.087      19

VASP's OSZICAR for S8, on the final 7×5×5 k-mesh:
       N       E                     dE             d eps       ncg     rms          rms(c)
DAV:   1    -0.787482970775E+03   -0.78748E+03   -0.44745E+01 47104   0.174E+02    0.953E+01
DAV:   2    -0.891347967247E+03   -0.10386E+03   -0.31652E+02 46344   0.739E+02    0.106E+02
DAV:   3    -0.775809469599E+03    0.11554E+03   -0.82232E+01 48020   0.124E+02    0.647E+01
DAV:   4    -0.772398208146E+03    0.34113E+01   -0.13572E+01 51200   0.791E+01    0.192E+01
DAV:   5    -0.771989489030E+03    0.40872E+00   -0.40688E+00 49728   0.347E+01    0.137E+01
DAV:   6    -0.771984481502E+03    0.50075E-02   -0.90748E-01 50224   0.129E+01    0.765E+00
DAV:   7    -0.771949543909E+03    0.34938E-01   -0.32326E-01 49152   0.101E+01    0.355E+00
DAV:   8    -0.771961384189E+03   -0.11840E-01   -0.14535E-01 49392   0.568E+00    0.193E+00
DAV:   9    -0.771952455429E+03    0.89288E-02   -0.58208E-02 49216   0.453E+00    0.924E-01
DAV:  10    -0.771953634204E+03   -0.11788E-02   -0.17391E-02 47632   0.126E+00    0.839E-01
DAV:  11    -0.771954050044E+03   -0.41584E-03   -0.73536E-03 50128   0.390E-01    0.409E-01
DAV:  12    -0.771954400322E+03   -0.35028E-03   -0.32316E-03 45632   0.507E-01    0.251E-01
DAV:  13    -0.771954437800E+03   -0.37478E-04   -0.17490E-03 39168   0.518E-01    0.187E-01
DAV:  14    -0.771954495885E+03   -0.58085E-04   -0.66279E-04 35096   0.287E-01    0.922E-02
DAV:  15    -0.771954547584E+03   -0.51699E-04   -0.43839E-04 33696   0.310E-01    0.864E-02
DAV:  16    -0.771954529553E+03    0.18031E-04   -0.29421E-04 33096   0.296E-01    0.230E-02
DAV:  17    -0.771954534752E+03   -0.51990E-05   -0.78229E-05 22496   0.656E-02    0.199E-02
DAV:  18    -0.771954540670E+03   -0.59175E-05   -0.55504E-05 24864   0.486E-02    0.108E-02
DAV:  19    -0.771954542626E+03   -0.19558E-05   -0.23339E-05 21256   0.464E-02
   1 F= -.77195454E+03 E0= -.77194163E+03  d E =-.258307E-01

S2426, as DFT relaxed it:
P63/mmc; a 5.452, b 5.452, c 8.811, α 90.0, β 90.0, γ 120.0
Co 2a 0.000 0.000 0.000
Re 6g 0.500 0.500 0.000
Re 6h 0.834 0.668 0.750
Au 2d 0.667 0.333 0.250
Co has 12 neighbours at 2.70–2.73 Å; Re has 12 neighbours at 2.70–2.74 Å; Au has 12 neighbours at 2.71–2.73 Å.

The relaxation of S2426 on the coarser k-mesh, printed by the script:
step   energy/eV  volume/Å³  force/(eV/Å)  pressure/GPa  cycles
   1  -770.18326    228.461        0.0279        -2.693      40
   2  -770.19729    226.648        0.0013         0.087      19
   3  -770.19706    226.706        0.0024         0.233      21
   4  -770.17573    228.666        0.0283        -2.945      19
   5  -770.19713    226.831        0.0005        -0.082      20
   6  -770.19706    226.796        0.0031         0.082      21
   7  -770.19703    226.809        0.0017         0.076      21

VASP's OSZICAR for S2426, on the final 7×7×4 k-mesh:
       N       E                     dE             d eps       ncg     rms          rms(c)
DAV:   1     0.576059613018E+04    0.57606E+04   -0.15381E+05 28328   0.348E+03
DAV:   2     0.223058785979E+03   -0.55375E+04   -0.53347E+04 26036   0.141E+03
DAV:   3    -0.766336601067E+03   -0.98940E+03   -0.93668E+03 28416   0.686E+02
DAV:   4    -0.901733371437E+03   -0.13540E+03   -0.12338E+03 28416   0.250E+02
DAV:   5    -0.931679128571E+03   -0.29946E+02   -0.27452E+02 28400   0.966E+01
DAV:   6    -0.941662585585E+03   -0.99835E+01   -0.93018E+01 28416   0.553E+01    0.276E+02
DAV:   7    -0.786222718152E+03    0.15544E+03   -0.17204E+02 25160   0.269E+02    0.135E+02
DAV:   8    -0.819470070335E+03   -0.33247E+02   -0.21720E+02 26400   0.505E+02    0.139E+02
DAV:   9    -0.772594173931E+03    0.46876E+02   -0.64991E+01 26404   0.113E+02    0.334E+01
DAV:  10    -0.769682422658E+03    0.29118E+01   -0.14147E+01 28104   0.768E+01    0.234E+01
DAV:  11    -0.770005348184E+03   -0.32293E+00   -0.70285E+00 25760   0.259E+01    0.953E+00
DAV:  12    -0.770192136372E+03   -0.18679E+00   -0.24061E+00 26408   0.238E+01    0.583E+00
DAV:  13    -0.770126804576E+03    0.65332E-01   -0.10104E+00 27528   0.122E+01    0.314E+00
DAV:  14    -0.770195469713E+03   -0.68665E-01   -0.47477E-01 25472   0.536E+00    0.207E+00
DAV:  15    -0.770240319569E+03   -0.44850E-01   -0.27073E-01 26376   0.317E+00    0.183E+00
DAV:  16    -0.770253406497E+03   -0.13087E-01   -0.12370E-01 26552   0.141E+00    0.194E+00
DAV:  17    -0.770253242341E+03    0.16416E-03   -0.67566E-02 27448   0.233E+00    0.125E+00
DAV:  18    -0.770256621828E+03   -0.33795E-02   -0.34198E-02 25824   0.132E+00    0.688E-01
DAV:  19    -0.770259065760E+03   -0.24439E-02   -0.20504E-02 26384   0.101E+00    0.382E-01
DAV:  20    -0.770259637079E+03   -0.57132E-03   -0.11268E-02 26216   0.693E-01    0.174E-01
DAV:  21    -0.770260273697E+03   -0.63662E-03   -0.62489E-03 25456   0.214E-01    0.279E-01
DAV:  22    -0.770260636634E+03   -0.36294E-03   -0.35075E-03 16088   0.145E-01    0.241E-01
DAV:  23    -0.770260910129E+03   -0.27349E-03   -0.21758E-03 17568   0.240E-01    0.157E-01
DAV:  24    -0.770261080512E+03   -0.17038E-03   -0.13929E-03 18640   0.219E-01    0.125E-01
DAV:  25    -0.770261167544E+03   -0.87032E-04   -0.76926E-04 14536   0.111E-01    0.114E-01
DAV:  26    -0.770261260909E+03   -0.93365E-04   -0.57492E-04 17832   0.222E-01    0.815E-02
DAV:  27    -0.770261334219E+03   -0.73310E-04   -0.46314E-04 20776   0.241E-01    0.572E-02
DAV:  28    -0.770261375460E+03   -0.41241E-04   -0.23455E-04 16312   0.147E-01    0.526E-02
DAV:  29    -0.770261393297E+03   -0.17838E-04   -0.11872E-04 13600   0.661E-02    0.490E-02
DAV:  30    -0.770261408282E+03   -0.14985E-04   -0.75225E-05 12632   0.733E-02    0.433E-02
DAV:  31    -0.770261426858E+03   -0.18576E-04   -0.79155E-05 14696   0.113E-01    0.363E-02
DAV:  32    -0.770261464121E+03   -0.37263E-04   -0.30016E-04 22016   0.281E-01    0.321E-02
DAV:  33    -0.770261474871E+03   -0.10750E-04   -0.67732E-05 16304   0.545E-02    0.358E-02
DAV:  34    -0.770261472317E+03    0.25534E-05   -0.13352E-05 11400   0.520E-02
   1 F= -.77026147E+03 E0= -.77024723E+03  d E =-.284850E-01  mag=    -0.0226

S2497, as DFT relaxed it:
P212121; a 5.449, b 8.397, c 9.998, α 90.0, β 90.0, γ 90.0
Co 4a 0.374 0.500 0.753
Re 4a 0.375 0.230 0.872
Re 4a 0.126 0.487 0.982
Re 4a 0.618 0.276 0.643
Re 4a 0.368 0.276 0.130
Re 4a 0.369 0.004 0.527
Re 4a 0.630 0.501 0.248
Au 4a 0.874 0.775 0.877
Co has 11 neighbours at 2.55–2.75 Å; Re has 11 to 13 neighbours at 2.55–3.06 Å; Au has 12 neighbours at 2.65–2.97 Å.

The relaxation of S2497 on the coarser k-mesh, printed by the script:
step    energy/eV  volume/Å³  force/(eV/Å)  pressure/GPa  cycles
   1  -1539.34362    460.385         0.336        -2.298       5
   2  -1539.41486     457.57        0.0355         -0.25      33
   3  -1539.41631     457.57        0.0442        -0.069      40
   4  -1539.41921    457.482        0.0122        -0.059      19

VASP's OSZICAR for S2497, on the final 6×4×4 k-mesh:
       N       E                     dE             d eps       ncg     rms          rms(c)
DAV:   1     0.147659913178E+05    0.14766E+05   -0.27300E+05 69810   0.356E+03
DAV:   2     0.204317082845E+04   -0.12723E+05   -0.12070E+05 72150   0.132E+03
DAV:   3    -0.114900440129E+04   -0.31922E+04   -0.30437E+04 83520   0.868E+02
DAV:   4    -0.166534477757E+04   -0.51634E+03   -0.47167E+03 83520   0.419E+02
DAV:   5    -0.179715171127E+04   -0.13181E+03   -0.12049E+03 83520   0.261E+02
DAV:   6    -0.184860016944E+04   -0.51448E+02   -0.47912E+02 83520   0.180E+02    0.443E+02
DAV:   7    -0.154349160124E+04    0.30511E+03   -0.39375E+02 77710   0.293E+02    0.196E+02
DAV:   8    -0.163325649212E+04   -0.89765E+02   -0.36996E+02 72540   0.591E+02    0.197E+02
DAV:   9    -0.153149695535E+04    0.10176E+03   -0.17126E+02 77800   0.137E+02    0.595E+01
DAV:  10    -0.153353398793E+04   -0.20370E+01   -0.67099E+01 83370   0.913E+01    0.522E+01
DAV:  11    -0.153682746220E+04   -0.32935E+01   -0.27887E+01 83520   0.348E+01    0.210E+01
DAV:  12    -0.153804308172E+04   -0.12156E+01   -0.12718E+01 80700   0.237E+01    0.334E+01
DAV:  13    -0.153856557717E+04   -0.52250E+00   -0.68316E+00 83320   0.150E+01    0.233E+01
DAV:  14    -0.153897085655E+04   -0.40528E+00   -0.42539E+00 73920   0.154E+01    0.153E+01
DAV:  15    -0.153915110649E+04   -0.18025E+00   -0.24063E+00 83330   0.107E+01    0.119E+01
DAV:  16    -0.153928148289E+04   -0.13038E+00   -0.12505E+00 80290   0.678E+00    0.769E+00
DAV:  17    -0.153934705161E+04   -0.65569E-01   -0.69893E-01 79480   0.466E+00    0.395E+00
DAV:  18    -0.153939112994E+04   -0.44078E-01   -0.41623E-01 80420   0.295E+00    0.116E+00
DAV:  19    -0.153941509350E+04   -0.23964E-01   -0.24471E-01 82930   0.240E+00    0.851E-01
DAV:  20    -0.153942957502E+04   -0.14482E-01   -0.15117E-01 81900   0.129E+00    0.586E-01
DAV:  21    -0.153943831047E+04   -0.87354E-02   -0.89428E-02 80310   0.115E+00    0.263E-01
DAV:  22    -0.153944396599E+04   -0.56555E-02   -0.56852E-02 74010   0.821E-01    0.206E-01
DAV:  23    -0.153944742517E+04   -0.34592E-02   -0.34735E-02 55630   0.676E-01    0.157E-01
DAV:  24    -0.153944958255E+04   -0.21574E-02   -0.21820E-02 53120   0.428E-01    0.127E-01
DAV:  25    -0.153945102182E+04   -0.14393E-02   -0.13805E-02 49630   0.363E-01    0.978E-02
DAV:  26    -0.153945191307E+04   -0.89125E-03   -0.89319E-03 48940   0.291E-01    0.122E-01
DAV:  27    -0.153945250057E+04   -0.58750E-03   -0.57267E-03 44780   0.233E-01    0.915E-02
DAV:  28    -0.153945287233E+04   -0.37176E-03   -0.36789E-03 41080   0.159E-01    0.814E-02
DAV:  29    -0.153945311616E+04   -0.24384E-03   -0.23969E-03 39870   0.148E-01    0.777E-02
DAV:  30    -0.153945327899E+04   -0.16283E-03   -0.15711E-03 38310   0.114E-01    0.766E-02
DAV:  31    -0.153945340559E+04   -0.12660E-03   -0.10632E-03 38620   0.155E-01    0.736E-02
DAV:  32    -0.153945348141E+04   -0.75817E-04   -0.69928E-04 37790   0.107E-01    0.666E-02
DAV:  33    -0.153945353401E+04   -0.52608E-04   -0.49013E-04 45060   0.837E-02    0.665E-02
DAV:  34    -0.153945354942E+04   -0.15407E-04   -0.28786E-04 34320   0.806E-02    0.715E-02
DAV:  35    -0.153945357453E+04   -0.25112E-04   -0.18730E-04 33780   0.633E-02    0.731E-02
DAV:  36    -0.153945356364E+04    0.10897E-04   -0.13755E-04 33470   0.110E-01    0.882E-02
DAV:  37    -0.153945363313E+04   -0.69495E-04   -0.23428E-04 43180   0.267E-01    0.620E-02
DAV:  38    -0.153945364967E+04   -0.16543E-04   -0.89655E-05 38490   0.694E-02    0.644E-02
DAV:  39    -0.153945366148E+04   -0.11804E-04   -0.69936E-05 39130   0.444E-02    0.665E-02
DAV:  40    -0.153945368212E+04   -0.20641E-04   -0.44791E-05 34380   0.895E-02    0.716E-02
DAV:  41    -0.153945369780E+04   -0.15685E-04   -0.37896E-05 32050   0.991E-02    0.714E-02
DAV:  42    -0.153945381817E+04   -0.12036E-03   -0.16303E-03 61250   0.594E-01    0.135E-01
DAV:  43    -0.153945386175E+04   -0.43589E-04   -0.31982E-04 59680   0.940E-02    0.125E-01
DAV:  44    -0.153945385623E+04    0.55206E-05   -0.61176E-05 36930   0.663E-02
   1 F= -.15394539E+04 E0= -.15393960E+04  d E =-.115624E+00  mag=    -0.4982

S2543, as DFT relaxed it:
P4132; a 7.731, b 7.731, c 7.731, α 90.0, β 90.0, γ 90.0
Co 4b 0.875 0.875 0.875
Re 12d 0.872 0.375 0.878
Re 12d 0.875 0.377 0.373
Au 4a 0.125 0.625 0.875
Co has 12 neighbours at 2.73–2.77 Å; Re has 12 neighbours at 2.68–2.77 Å; Au has 12 neighbours at 2.73–2.76 Å.

The relaxation of S2543 on the coarser k-mesh, printed by the script:
step    energy/eV  volume/Å³  force/(eV/Å)  pressure/GPa  cycles
   1  -1538.29893    461.861        0.2389         -0.86       5
   2  -1538.34114    461.399        0.0601         0.222      23
   3  -1538.34455    462.079        0.0098          0.08      21

VASP's OSZICAR for S2543, on the final 5×5×5 k-mesh:
       N       E                     dE             d eps       ncg     rms          rms(c)
DAV:   1    -0.153842359807E+04   -0.15384E+04   -0.10953E-03 18104   0.170E-01    0.101E-01
DAV:   2    -0.153842357989E+04    0.18179E-04   -0.23329E-04 11618   0.165E-01    0.339E-02
DAV:   3    -0.153842358669E+04   -0.68014E-05   -0.62014E-05  9912   0.586E-02    0.261E-02
DAV:   4    -0.153842358923E+04   -0.25444E-05   -0.26865E-05  9040   0.436E-02    0.171E-02
DAV:   5    -0.153842359118E+04   -0.19478E-05   -0.15021E-05  8536   0.364E-02
   1 F= -.15384236E+04 E0= -.15383557E+04  d E =-.135827E+00  mag=     8.6117

CoRe5, as DFT relaxed it:
P21/m; a 5.412, b 4.357, c 7.183, α 90.0, β 100.8, γ 90.0
Co 2e 0.278 0.750 0.613
Re 2e 0.949 0.750 0.285
Re 2e 0.608 0.750 0.937
Re 2e 0.778 0.750 0.610
Re 2e 0.111 0.750 0.939
Re 2e 0.445 0.750 0.286
Co has 12 neighbours at 2.65–2.71 Å; Re has 12 neighbours at 2.65–2.82 Å.

The relaxation of CoRe5 on the coarser k-mesh, printed by the script:
step   energy/eV  volume/Å³  force/(eV/Å)  pressure/GPa  cycles
   1  -566.38778    167.619        0.2191        -2.411      47
   2  -566.40229    166.466        0.0252         0.215      17
   3  -566.40289     166.56        0.0077         0.033      18
   4  -566.39401     166.56        0.1362        -0.014      40
   5   -566.3994    166.497         0.021          0.07      12
   6  -566.39952     166.53        0.0072        -0.187      19
   7  -566.39964    166.467        0.0059         0.168      16
   8  -566.39605    166.467        0.1354         0.132       5
   9  -566.40247    166.556        0.0261        -0.087      14
  10  -566.40248    166.519        0.0046         0.087      19
  11  -566.39425    166.519        0.1326         0.039      53
  12  -566.39943    166.483        0.0209        -0.209      15
  13  -566.39968    166.378        0.0082         0.088      18

VASP's OSZICAR for CoRe5, on the final 8×6×5 k-mesh:
       N       E                     dE             d eps       ncg     rms          rms(c)
DAV:   1    -0.566421175156E+03   -0.56642E+03   -0.47660E-04 59260   0.177E-01    0.514E-02
DAV:   2    -0.566421162107E+03    0.13049E-04   -0.21197E-05 30750   0.133E-01    0.111E-02
DAV:   3    -0.566421162625E+03   -0.51759E-06   -0.26717E-06 26410   0.350E-02    0.794E-03
DAV:   4    -0.566421162574E+03    0.50113E-07   -0.35820E-06 25330   0.181E-02    0.599E-03
DAV:   5    -0.566421162782E+03   -0.20790E-06   -0.11297E-06 24300   0.264E-02
   1 F= -.56642116E+03 E0= -.56639936E+03  d E =-.435961E-01  mag=     1.5624

Co, as DFT relaxed it:
P-3m1; a 2.460, b 2.460, c 4.015, α 90.0, β 90.0, γ 120.0
Co 2d 0.667 0.333 0.256
Co has 12 neighbours at 2.42–2.50 Å.

The relaxation of Co on the coarser k-mesh, printed by the script:
step  energy/eV  volume/Å³  force/(eV/Å)  pressure/GPa  cycles
   1  -27.81678     21.295        0.2384        -2.061      23
   2  -27.81894     20.832         0.022         2.049      13
   3  -27.82085     21.058        0.0272        -0.186      17
   4  -27.82104     21.047        0.0036         0.623      13
   5  -27.82094      21.08        0.0288        -0.608      14
   6  -27.82096     21.063        0.0008         0.347      13
   7  -27.80454     21.063        0.0337        -0.375      21
   8  -27.80013     20.644        0.0733         3.964      15
   9  -27.80467     21.035        0.0047        -0.242      17

VASP's OSZICAR for Co, on the final 15×15×8 k-mesh:
       N       E                     dE             d eps       ncg     rms          rms(c)
DAV:   1     0.542810407512E+03    0.54281E+03   -0.19613E+04 40176   0.372E+03
DAV:   2     0.578034607374E+01   -0.53703E+03   -0.49980E+03 45992   0.114E+03
DAV:   3    -0.413653131757E+02   -0.47146E+02   -0.46683E+02 47976   0.383E+02
DAV:   4    -0.427752914178E+02   -0.14100E+01   -0.14097E+01 38336   0.372E+01
DAV:   5    -0.428303330942E+02   -0.55042E-01   -0.55036E-01 38184   0.741E+00
DAV:   6    -0.428361633777E+02   -0.58303E-02   -0.58303E-02 38880   0.357E+00    0.205E+01
DAV:   7    -0.272038126930E+02    0.15632E+02   -0.11309E+01 31280   0.224E+02    0.426E+00
DAV:   8    -0.277062860555E+02   -0.50247E+00   -0.14578E+00 44776   0.180E+01    0.313E+00
DAV:   9    -0.277896301923E+02   -0.83344E-01   -0.36732E-01 47184   0.216E+01    0.136E+00
DAV:  10    -0.278013631528E+02   -0.11733E-01   -0.65174E-02 35704   0.148E+01    0.559E-01
DAV:  11    -0.278062913282E+02   -0.49282E-02   -0.12430E-02 45296   0.305E+00    0.386E-01
DAV:  12    -0.278065571155E+02   -0.26579E-03   -0.34258E-03 44648   0.307E+00    0.168E-01
DAV:  13    -0.278078088370E+02   -0.12517E-02   -0.35602E-03 43568   0.253E+00    0.206E-01
DAV:  14    -0.278079613900E+02   -0.15255E-03   -0.74533E-04 48768   0.102E+00    0.148E-01
DAV:  15    -0.278080765772E+02   -0.11519E-03   -0.70654E-04 45792   0.865E-01    0.550E-02
DAV:  16    -0.278081233396E+02   -0.46762E-04   -0.69106E-05 48896   0.322E-01    0.239E-02
DAV:  17    -0.278081484751E+02   -0.25136E-04   -0.45223E-05 43520   0.258E-01    0.209E-02
DAV:  18    -0.278081605575E+02   -0.12082E-04   -0.59608E-06 44096   0.973E-02    0.741E-03
DAV:  19    -0.278081619514E+02   -0.13938E-05   -0.18554E-06 27424   0.726E-02    0.222E-03
DAV:  20    -0.278081610414E+02    0.90994E-06   -0.34094E-07 17728   0.239E-02    0.153E-03
DAV:  21    -0.278081601136E+02    0.92782E-06   -0.10308E-07 14680   0.144E-02    0.936E-04
DAV:  22    -0.278081602707E+02   -0.15712E-06   -0.84906E-08 14504   0.147E-02
   1 F= -.27808160E+02 E0= -.27804670E+02  d E =-.698059E-02  mag=     3.4371
